# A search for the first reaction for S1: SrVPo3

Its self-consistent runs, the preliminary ones and those for corrections included. Energies and band edges depend on the program, functional, cutoff and k-points. 80 more runs aren't shown, and the results use them. VASP's pressures are less well converged than its energies
| Program | Functional | Cutoff (eV) | Cell | Å³/atom | k-points | Energy (eV) | Pressure (GPa) | Largest force (eV/Å) |
| --- | --- | --- | --- | --- | --- | --- | --- | --- |
| VASP | r2scan+rvv10 (spin) | 500 | V2Pt2 | 14.057 | 24 | −136.21585 |  | 0.1790 |
| VASP | r2scan+rvv10 (spin) | 600 | V2Pt2 | 14.037 | 36 | −136.23322 | 0.011 | 0.0043 |
| VASP | r2scan+rvv10 | 500 | V2Pt2 | 14.037 | 81 | −136.09367 |  | 0.2137 |
| VASP | r2scan+rvv10 (spin) | 500 | V2Pt2 | 14.037 | 81 | −136.18476 |  | 0.0263 |
| VASP | r2scan+rvv10 (spin) | 500 | V2Pt2 | 14.037 | 81 | −136.11793 |  | 0.1926 |
| VASP | r2scan+rvv10 (spin) | 500 | V4Pt4 | 14.037 | 47 | −272.76883 |  | 0.0794 |
| VASP | r2scan+rvv10 (spin) | 500 | V2Pt2 | 14.037 | 91 | −136.18774 |  | 0.0155 |
| VASP | r2scan+rvv10 (spin) | 500 | V4Pt4 | 14.037 | 47 | −272.23220 |  | 0.1051 |
| VASP | r2scan+rvv10 (spin) | 500 | V4Pt4 | 14.037 | 55 | −272.43046 |  | 0.0641 |
| VASP | r2scan+rvv10 (spin) | 500 | V2Pt2 | 14.037 | 90 | −136.18305 |  | 0.0359 |
| VASP | r2scan+rvv10 (spin) | 500 | V4Pt4 | 14.037 | 45 | −272.77630 |  | 0.0658 |
| VASP | r2scan+rvv10 (spin) | 600 | V4Pt4 | 14.203 | 20 | −272.87292 | −0.037 | 0.0073 |
| VASP | r2scan+rvv10 (spin) | 600 | V4Pt4 | 14.203 | 84 | −272.88435 | −0.122 | 0.0367 |
